# A comparison of methods: Ti2Sn3S7O28

The nominal charges in Ti2Sn3S7O28 are Ti +4, Sn +2, S +6 and O -2.

VASP's OUTCAR for polymorph F1, relaxed in r2SCAN+D3(BJ)
  FREE ENERGIE OF THE ION-ELECTRON SYSTEM (eV)
  ---------------------------------------------------
  free  energy   TOTEN  =      -399.16624804 eV
  energy  without entropy=     -399.16624804  energy(sigma->0) =     -399.16624804
 Edisp (eV)   -2.73746
  in kB      -3.33994    -3.36726    -3.48114    -0.02422     0.01362    -0.00451
  external pressure =       -3.40 kB  Pullay stress =        0.00 kB
 VOLUME and BASIS-vectors are now :
 -----------------------------------------------------------------------------
  energy-cutoff  :      600.00
  volume of cell :      555.62
      direct lattice vectors                 reciprocal lattice vectors
     4.944923616 -0.018192888 -0.007426154     0.202331410  0.017516538  0.026217052
    -0.826601583  9.516493270  0.021033863     0.000427962  0.105056897  0.027598338
    -1.261721238 -3.096326751 11.806161859     0.000126505 -0.000176151  0.084668854
  length of vectors
     4.944962659  9.552348233 12.270478299     0.204773442  0.108622295  0.084669132

VASP's OUTCAR for polymorph F1, relaxed in r2SCAN+D4
  FREE ENERGIE OF THE ION-ELECTRON SYSTEM (eV)
  ---------------------------------------------------
  free  energy   TOTEN  =      -399.13440556 eV
  energy  without entropy=     -399.13440556  energy(sigma->0) =     -399.13440556
  Edisp (eV):   -2.70339
  in kB      -3.50051    -3.27331    -3.38594    -0.02843     0.07581     0.02304
  external pressure =       -3.39 kB  Pullay stress =        0.00 kB
 VOLUME and BASIS-vectors are now :
 -----------------------------------------------------------------------------
  energy-cutoff  :      600.00
  volume of cell :      555.76
      direct lattice vectors                 reciprocal lattice vectors
     4.946558655 -0.012371428 -0.005400349     0.202232532  0.017289590  0.026143652
    -0.815714440  9.515601078  0.016950603     0.000292951  0.105066448  0.027642331
    -1.260951095 -3.102515109 11.805793086     0.000092087 -0.000142944  0.084676449
  length of vectors
     4.946577073  9.550515234 12.271607395     0.204647056  0.108642270  0.084676619

VASP's OUTCAR for polymorph F1, relaxed in r2SCAN+rVV10
  FREE ENERGIE OF THE ION-ELECTRON SYSTEM (eV)
  ---------------------------------------------------
  free  energy   TOTEN  =      -387.80251955 eV
  energy  without entropy=     -387.80251955  energy(sigma->0) =     -387.80251955
  in kB      -4.74123    -4.43016    -4.46007     0.09287     0.12303     0.05069
  external pressure =       -4.54 kB  Pullay stress =        0.00 kB
 VOLUME and BASIS-vectors are now :
 -----------------------------------------------------------------------------
  energy-cutoff  :      600.00
  volume of cell :      549.05
      direct lattice vectors                 reciprocal lattice vectors
     4.929541491  0.002707030  0.008443664     0.202804180  0.017112877  0.026298398
    -0.794455049  9.440351900 -0.016456442    -0.000105603  0.105967619  0.027679573
    -1.270014951 -3.083651158 11.800509245    -0.000145261  0.000135533  0.084761889
  length of vectors
     4.929549466  9.473735991 12.262702022     0.205216938  0.109523085  0.084762122

VASP's OUTCAR for polymorph F3, relaxed in r2SCAN+D3(BJ)
  FREE ENERGIE OF THE ION-ELECTRON SYSTEM (eV)
  ---------------------------------------------------
  free  energy   TOTEN  =      -399.07101834 eV
  energy  without entropy=     -399.07101834  energy(sigma->0) =     -399.07101834
 Edisp (eV)   -2.63324
  in kB      -3.34994    -3.41107    -3.45493    -0.08686     0.00622    -0.03316
  external pressure =       -3.41 kB  Pullay stress =        0.00 kB
 VOLUME and BASIS-vectors are now :
 -----------------------------------------------------------------------------
  energy-cutoff  :      600.00
  volume of cell :      577.91
      direct lattice vectors                 reciprocal lattice vectors
     4.951553200  0.005575378 -0.006488453     0.201970760  0.039951700  0.044958474
    -1.974813439  9.976024213  0.006571455    -0.000074072  0.100206187  0.029578229
    -1.920647522 -3.454343755 11.697940276     0.000112068 -0.000034132  0.085493456
  length of vectors
     4.951560590 10.169611123 12.347598324     0.210735832  0.104480415  0.085493536

VASP's OUTCAR for polymorph F3, relaxed in r2SCAN+D4
  FREE ENERGIE OF THE ION-ELECTRON SYSTEM (eV)
  ---------------------------------------------------
  free  energy   TOTEN  =      -399.04990918 eV
  energy  without entropy=     -399.04990918  energy(sigma->0) =     -399.04990918
  Edisp (eV):   -2.60758
  in kB      -3.42103    -3.47969    -3.46180    -0.02533    -0.00103    -0.02298
  external pressure =       -3.45 kB  Pullay stress =        0.00 kB
 VOLUME and BASIS-vectors are now :
 -----------------------------------------------------------------------------
  energy-cutoff  :      600.00
  volume of cell :      578.99
      direct lattice vectors                 reciprocal lattice vectors
     4.955562029 -0.002774861 -0.002055537     0.201834335  0.039498058  0.045225733
    -1.954933902  9.987925706  0.001528109     0.000068342  0.100129738  0.029591456
    -1.945183175 -3.456247911 11.699530402     0.000035452 -0.000006139  0.085477597
  length of vectors
     4.955563233 10.177447067 12.353477196     0.210576737  0.104410839  0.085477605

VASP's OUTCAR for polymorph F3, relaxed in r2SCAN+rVV10
  FREE ENERGIE OF THE ION-ELECTRON SYSTEM (eV)
  ---------------------------------------------------
  free  energy   TOTEN  =      -387.67707939 eV
  energy  without entropy=     -387.67707939  energy(sigma->0) =     -387.67707939
  in kB      -3.68385    -3.57264    -3.60083    -0.01435     0.09343    -0.04401
  external pressure =       -3.62 kB  Pullay stress =        0.00 kB
 VOLUME and BASIS-vectors are now :
 -----------------------------------------------------------------------------
  energy-cutoff  :      600.00
  volume of cell :      569.42
      direct lattice vectors                 reciprocal lattice vectors
     4.930389702  0.000352812  0.002550268     0.202797567  0.040498967  0.044966351
    -1.978238327  9.907473870 -0.001346187    -0.000022594  0.100933429  0.029716551
    -1.899082000 -3.432154453 11.656002915    -0.000044374  0.000002796  0.085786297
  length of vectors
     4.930390374 10.103042472 12.298316982     0.211634100  0.105217066  0.085786309

VASP's OUTCAR for polymorph F2, relaxed in r2SCAN+D3(BJ)
  FREE ENERGIE OF THE ION-ELECTRON SYSTEM (eV)
  ---------------------------------------------------
  free  energy   TOTEN  =      -399.13691467 eV
  energy  without entropy=     -399.13691467  energy(sigma->0) =     -399.13691467
 Edisp (eV)   -2.76402
  in kB      -3.19086    -3.06169    -3.29225     0.21000    -0.07852     0.07529
  external pressure =       -3.18 kB  Pullay stress =        0.00 kB
 VOLUME and BASIS-vectors are now :
 -----------------------------------------------------------------------------
  energy-cutoff  :      600.00
  volume of cell :      552.95
      direct lattice vectors                 reciprocal lattice vectors
     4.938697534 -0.000444506  0.000313921     0.202481667  0.008365869  0.025519727
    -0.389302764  9.411416647  0.003604652     0.000009071  0.106251340  0.007739329
    -1.463534255 -0.866389808 11.896168139    -0.000005346 -0.000032416  0.084057663
  length of vectors
     4.938697564  9.419465640 12.017128618     0.204254913  0.106532834  0.084057669

VASP's OUTCAR for polymorph F2, relaxed in r2SCAN+D4
  FREE ENERGIE OF THE ION-ELECTRON SYSTEM (eV)
  ---------------------------------------------------
  free  energy   TOTEN  =      -399.10076116 eV
  energy  without entropy=     -399.10076116  energy(sigma->0) =     -399.10076116
  Edisp (eV):   -2.73244
  in kB      -2.67420    -2.73965    -2.64336     0.00128    -0.00685     0.00695
  external pressure =       -2.69 kB  Pullay stress =        0.00 kB
 VOLUME and BASIS-vectors are now :
 -----------------------------------------------------------------------------
  energy-cutoff  :      600.00
  volume of cell :      551.93
      direct lattice vectors                 reciprocal lattice vectors
     4.935783060 -0.002504034 -0.001623296     0.202614814  0.008462804  0.025612967
    -0.392993789  9.404002272  0.001645074     0.000056502  0.106338706  0.007766813
    -1.466985454 -0.867757274 11.891501805     0.000027651 -0.000013556  0.084096090
  length of vectors
     4.935783962  9.412210450 12.013028935     0.204402559  0.106621981  0.084096095

VASP's OUTCAR for polymorph F2, relaxed in r2SCAN+rVV10
  FREE ENERGIE OF THE ION-ELECTRON SYSTEM (eV)
  ---------------------------------------------------
  free  energy   TOTEN  =      -387.77467978 eV
  energy  without entropy=     -387.77467978  energy(sigma->0) =     -387.77467978
  in kB      -3.19542    -3.22993    -3.24388     0.02070     0.02291     0.01382
  external pressure =       -3.22 kB  Pullay stress =        0.00 kB
 VOLUME and BASIS-vectors are now :
 -----------------------------------------------------------------------------
  energy-cutoff  :      600.00
  volume of cell :      545.65
      direct lattice vectors                 reciprocal lattice vectors
     4.914576056 -0.006570090 -0.004930300     0.203512683  0.008118256  0.025398348
    -0.374047370  9.355306085  0.006875112     0.000150797  0.106891455  0.007873097
    -1.446481633 -0.872185809 11.869196741     0.000084449 -0.000058544  0.084257689
  length of vectors
     4.914582921  9.362783275 11.988780108     0.205252026  0.107181115  0.084257752

VASP's OUTCAR for polymorph S9, relaxed in r2SCAN+D3(BJ)
  FREE ENERGIE OF THE ION-ELECTRON SYSTEM (eV)
  ---------------------------------------------------
  free  energy   TOTEN  =      -399.08011462 eV
  energy  without entropy=     -399.08011462  energy(sigma->0) =     -399.08011462
 Edisp (eV)   -2.71957
  in kB      -3.23430    -3.38662    -3.31485     0.07696    -0.03097    -0.04333
  external pressure =       -3.31 kB  Pullay stress =        0.00 kB
 VOLUME and BASIS-vectors are now :
 -----------------------------------------------------------------------------
  energy-cutoff  :      600.00
  volume of cell :      556.53
      direct lattice vectors                 reciprocal lattice vectors
     4.949770141 -0.003808253  0.002258989     0.202025965 -0.019999803 -0.025787700
     0.936880973  9.484468682 -0.016024129     0.000092172  0.105385371 -0.024300528
     1.782936437  2.730882986 11.849925624    -0.000038388  0.000146321  0.084360771
  length of vectors
     4.949772121  9.530642628 12.290537886     0.204644785  0.108150823  0.084360906

VASP's OUTCAR for polymorph S9, relaxed in r2SCAN+D4
  FREE ENERGIE OF THE ION-ELECTRON SYSTEM (eV)
  ---------------------------------------------------
  free  energy   TOTEN  =      -399.05118616 eV
  energy  without entropy=     -399.05118616  energy(sigma->0) =     -399.05118616
  Edisp (eV):   -2.69222
  in kB      -2.01242    -2.02070    -2.00971     0.00987     0.00972     0.05202
  external pressure =       -2.01 kB  Pullay stress =        0.00 kB
 VOLUME and BASIS-vectors are now :
 -----------------------------------------------------------------------------
  energy-cutoff  :      600.00
  volume of cell :      556.39
      direct lattice vectors                 reciprocal lattice vectors
     4.948464275 -0.005009473  0.004141129     0.202084353 -0.019951817 -0.025874845
     0.934335601  9.486460605 -0.017682124     0.000126976  0.105355624 -0.024283801
     1.786313155  2.728565908 11.847263080    -0.000070448  0.000164218  0.084380481
  length of vectors
     4.948468543  9.532378008 12.287946496     0.204708741  0.108118114  0.084380671

VASP's OUTCAR for polymorph S9, relaxed in r2SCAN+rVV10
  FREE ENERGIE OF THE ION-ELECTRON SYSTEM (eV)
  ---------------------------------------------------
  free  energy   TOTEN  =      -387.72643765 eV
  energy  without entropy=     -387.72643765  energy(sigma->0) =     -387.72643765
  in kB      -3.38971    -3.47119    -3.42871     0.06920     0.01751     0.00891
  external pressure =       -3.43 kB  Pullay stress =        0.00 kB
 VOLUME and BASIS-vectors are now :
 -----------------------------------------------------------------------------
  energy-cutoff  :      600.00
  volume of cell :      549.19
      direct lattice vectors                 reciprocal lattice vectors
     4.929925182  0.022208632 -0.014456146     0.202853007 -0.019372130 -0.026292128
     0.897870879  9.428426141 -0.019507467    -0.000550353  0.106063459 -0.024741959
     1.794727438  2.764333561 11.810182551     0.000247391  0.000151478  0.084599646
  length of vectors
     4.929996400  9.471101950 12.261443574     0.205465077  0.108912464  0.084600143

VASP's OUTCAR for polymorph S17, relaxed in r2SCAN+D3(BJ)
  FREE ENERGIE OF THE ION-ELECTRON SYSTEM (eV)
  ---------------------------------------------------
  free  energy   TOTEN  =      -398.96651549 eV
  energy  without entropy=     -398.96651549  energy(sigma->0) =     -398.96651549
 Edisp (eV)   -2.65831
  in kB      -3.53870    -3.49575    -3.50969     0.04157    -0.00725     0.03707
  external pressure =       -3.51 kB  Pullay stress =        0.00 kB
 VOLUME and BASIS-vectors are now :
 -----------------------------------------------------------------------------
  energy-cutoff  :      600.00
  volume of cell :      569.21
      direct lattice vectors                 reciprocal lattice vectors
     4.929936586  0.008506788 -0.001570726     0.202884701 -0.028421940 -0.021052928
     1.381337993  9.866031889 -0.007572371    -0.000180554  0.101369571 -0.017694000
     1.501027128  2.045546656 11.703694390     0.000027112  0.000061772  0.085428832
  length of vectors
     4.929944176  9.962265667 11.975550340     0.205944736  0.102902382  0.085428859

VASP's OUTCAR for polymorph S17, relaxed in r2SCAN+D4
  FREE ENERGIE OF THE ION-ELECTRON SYSTEM (eV)
  ---------------------------------------------------
  free  energy   TOTEN  =      -398.94952046 eV
  energy  without entropy=     -398.94952046  energy(sigma->0) =     -398.94952046
  Edisp (eV):   -2.63845
  in kB      -3.53997    -3.51324    -3.51450     0.03944    -0.01465     0.03025
  external pressure =       -3.52 kB  Pullay stress =        0.00 kB
 VOLUME and BASIS-vectors are now :
 -----------------------------------------------------------------------------
  energy-cutoff  :      600.00
  volume of cell :      569.72
      direct lattice vectors                 reciprocal lattice vectors
     4.932599913  0.008173371 -0.002604684     0.202768821 -0.028411049 -0.021018534
     1.381407931  9.867867922 -0.011895523    -0.000177246  0.101342550 -0.017649591
     1.499239607  2.041046164 11.704469030     0.000044944  0.000096674  0.085414836
  length of vectors
     4.932607373  9.964097887 11.975315616     0.205825560  0.102868129  0.085414902

VASP's OUTCAR for polymorph S17, relaxed in r2SCAN+rVV10
  FREE ENERGIE OF THE ION-ELECTRON SYSTEM (eV)
  ---------------------------------------------------
  free  energy   TOTEN  =      -387.61569194 eV
  energy  without entropy=     -387.61569194  energy(sigma->0) =     -387.61569194
  in kB      -3.56775    -3.48591    -3.48587    -0.01434    -0.04291     0.06588
  external pressure =       -3.51 kB  Pullay stress =        0.00 kB
 VOLUME and BASIS-vectors are now :
 -----------------------------------------------------------------------------
  energy-cutoff  :      600.00
  volume of cell :      562.64
      direct lattice vectors                 reciprocal lattice vectors
     4.907474434 -0.043533012  0.000241944     0.203507493 -0.029801685 -0.021389455
     1.445196468  9.806661412  0.086644385     0.000905540  0.101987502 -0.016914954
     1.511009272  1.925902712 11.692984241    -0.000010921 -0.000755105  0.085647149
  length of vectors
     4.907667522  9.912956579 11.946469384     0.206787207  0.103384652  0.085650478

VASP's OUTCAR for polymorph S15, relaxed in r2SCAN+D3(BJ)
  FREE ENERGIE OF THE ION-ELECTRON SYSTEM (eV)
  ---------------------------------------------------
  free  energy   TOTEN  =      -399.00374091 eV
  energy  without entropy=     -399.00374091  energy(sigma->0) =     -399.00374091
 Edisp (eV)   -2.77014
  in kB      -3.04887    -2.95856    -3.02397     0.06098     0.00102    -0.03208
  external pressure =       -3.01 kB  Pullay stress =        0.00 kB
 VOLUME and BASIS-vectors are now :
 -----------------------------------------------------------------------------
  energy-cutoff  :      600.00
  volume of cell :      552.15
      direct lattice vectors                 reciprocal lattice vectors
     4.947501081 -0.003414873 -0.000491947     0.202107268 -0.018780144 -0.020213096
     0.885570806  9.513111682  0.015964166     0.000071137  0.105135590 -0.014382520
     1.322520447  1.604200754 11.733178649     0.000008377 -0.000143835  0.085247118
  length of vectors
     4.947502284  9.554254779 11.915955757     0.203981888  0.106114816  0.085247239

VASP's OUTCAR for polymorph S15, relaxed in r2SCAN+D4
  FREE ENERGIE OF THE ION-ELECTRON SYSTEM (eV)
  ---------------------------------------------------
  free  energy   TOTEN  =      -398.96964033 eV
  energy  without entropy=     -398.96964033  energy(sigma->0) =     -398.96964033
  Edisp (eV):   -2.73042
  in kB      -3.97614    -3.91973    -3.95603    -0.01413     0.08794     0.08332
  external pressure =       -3.95 kB  Pullay stress =        0.00 kB
 VOLUME and BASIS-vectors are now :
 -----------------------------------------------------------------------------
  energy-cutoff  :      600.00
  volume of cell :      553.60
      direct lattice vectors                 reciprocal lattice vectors
     4.951615606 -0.001232143 -0.000028442     0.201949484 -0.018836879 -0.020207082
     0.890496769  9.523973181  0.021449405     0.000026052  0.105028263 -0.014432163
     1.325420086  1.613221496 11.742410275     0.000000442 -0.000191897  0.085187705
  length of vectors
     4.951615759  9.565537608 11.926584636     0.203830194  0.106015207  0.085187921

VASP's OUTCAR for polymorph S15, relaxed in r2SCAN+rVV10
  FREE ENERGIE OF THE ION-ELECTRON SYSTEM (eV)
  ---------------------------------------------------
  free  energy   TOTEN  =      -387.64132542 eV
  energy  without entropy=     -387.64132542  energy(sigma->0) =     -387.64132542
  in kB      -3.73961    -3.68823    -3.71060    -0.02992    -0.05914     0.01277
  external pressure =       -3.71 kB  Pullay stress =        0.00 kB
 VOLUME and BASIS-vectors are now :
 -----------------------------------------------------------------------------
  energy-cutoff  :      600.00
  volume of cell :      544.90
      direct lattice vectors                 reciprocal lattice vectors
     4.928275025  0.013953567  0.004242967     0.202980557 -0.018538195 -0.020112782
     0.861911597  9.449453797 -0.011163268    -0.000287283  0.105835450 -0.014370535
     1.305058415  1.592583953 11.702898738    -0.000073866  0.000107676  0.085442499
  length of vectors
     4.928296605  9.488687648 11.882648694     0.204815271  0.106807009  0.085442599

VASP's OUTCAR for polymorph S21, relaxed in r2SCAN+D3(BJ)
  FREE ENERGIE OF THE ION-ELECTRON SYSTEM (eV)
  ---------------------------------------------------
  free  energy   TOTEN  =      -398.79358797 eV
  energy  without entropy=     -398.79358797  energy(sigma->0) =     -398.79358797
 Edisp (eV)   -2.62841
  in kB      -3.57791    -3.43200    -3.67806     0.04047    -0.05708     0.04770
  external pressure =       -3.56 kB  Pullay stress =        0.00 kB
 VOLUME and BASIS-vectors are now :
 -----------------------------------------------------------------------------
  energy-cutoff  :      600.00
  volume of cell :      576.61
      direct lattice vectors                 reciprocal lattice vectors
     4.916975034  0.004331697 -0.001447690     0.203393733 -0.024911216 -0.017958923
     1.217968063  9.946455821 -0.002853097    -0.000094224  0.100544360 -0.019183255
     1.316724720  2.250781233 11.790454204     0.000024951  0.000021271  0.084807528
  length of vectors
     4.916977156 10.020750358 12.075371236     0.205699058  0.102358070  0.084807534

VASP's OUTCAR for polymorph S21, relaxed in r2SCAN+D4
  FREE ENERGIE OF THE ION-ELECTRON SYSTEM (eV)
  ---------------------------------------------------
  free  energy   TOTEN  =      -398.77681320 eV
  energy  without entropy=     -398.77681320  energy(sigma->0) =     -398.77681320
  Edisp (eV):   -2.60940
  in kB      -3.63215    -3.52646    -3.71022     0.07488    -0.06548     0.03201
  external pressure =       -3.62 kB  Pullay stress =        0.00 kB
 VOLUME and BASIS-vectors are now :
 -----------------------------------------------------------------------------
  energy-cutoff  :      600.00
  volume of cell :      577.05
      direct lattice vectors                 reciprocal lattice vectors
     4.919874931  0.005279836 -0.002530783     0.203274763 -0.024949947 -0.017906983
     1.220599644  9.946014099 -0.001977849    -0.000117782  0.100553428 -0.019190316
     1.315333159  2.252238813 11.793209074     0.000043602  0.000011510  0.084787501
  length of vectors
     4.919878415 10.020631909 12.078181206     0.205581588  0.102368325  0.084787513

VASP's OUTCAR for polymorph S21, relaxed in r2SCAN+rVV10
  FREE ENERGIE OF THE ION-ELECTRON SYSTEM (eV)
  ---------------------------------------------------
  free  energy   TOTEN  =      -387.42601403 eV
  energy  without entropy=     -387.42601403  energy(sigma->0) =     -387.42601403
  in kB      -3.81471    -3.83436    -3.77138    -0.02022     0.12034     0.10421
  external pressure =       -3.81 kB  Pullay stress =        0.00 kB
 VOLUME and BASIS-vectors are now :
 -----------------------------------------------------------------------------
  energy-cutoff  :      600.00
  volume of cell :      571.32
      direct lattice vectors                 reciprocal lattice vectors
     4.896097798 -0.115138910 -0.011217454     0.203514065 -0.029193713 -0.019068617
     1.437493290  9.875707339  0.222435533     0.002343382  0.101299043 -0.016941079
     1.386150865  1.944253330 11.817386582     0.000149073 -0.001934437  0.084921856
  length of vectors
     4.897464288  9.982257258 12.056208395     0.206479684  0.102732603  0.084944016

VASP's OUTCAR for polymorph S22, relaxed in r2SCAN+D3(BJ)
  FREE ENERGIE OF THE ION-ELECTRON SYSTEM (eV)
  ---------------------------------------------------
  free  energy   TOTEN  =      -398.73540207 eV
  energy  without entropy=     -398.73540207  energy(sigma->0) =     -398.73540207
 Edisp (eV)   -2.65538
  in kB      -3.64341    -3.75580    -3.67492    -0.01337     0.00592     0.03007
  external pressure =       -3.69 kB  Pullay stress =        0.00 kB
 VOLUME and BASIS-vectors are now :
 -----------------------------------------------------------------------------
  energy-cutoff  :      600.00
  volume of cell :      572.56
      direct lattice vectors                 reciprocal lattice vectors
     4.983836710 -0.001640697  0.007381701     0.200647960 -0.024836664 -0.005069225
     1.247503513 10.078115439  0.000447333     0.000088700  0.099215600 -0.037834429
     0.825984107  4.346240828 11.399356728    -0.000129934  0.000012190  0.087729016
  length of vectors
     4.983842446 10.155032054 12.227730488     0.202242827  0.106184684  0.087729113

VASP's OUTCAR for polymorph S22, relaxed in r2SCAN+D4
  FREE ENERGIE OF THE ION-ELECTRON SYSTEM (eV)
  ---------------------------------------------------
  free  energy   TOTEN  =      -398.70659630 eV
  energy  without entropy=     -398.70659630  energy(sigma->0) =     -398.70659630
  Edisp (eV):   -2.62408
  in kB      -3.63230    -3.73760    -3.79198    -0.05261    -0.00919     0.07663
  external pressure =       -3.72 kB  Pullay stress =        0.00 kB
 VOLUME and BASIS-vectors are now :
 -----------------------------------------------------------------------------
  energy-cutoff  :      600.00
  volume of cell :      572.95
      direct lattice vectors                 reciprocal lattice vectors
     4.986308503 -0.001866394  0.010265951     0.200550558 -0.024820392 -0.005189750
     1.247670079 10.081356965 -0.000443526     0.000114995  0.099177100 -0.037823645
     0.832782231  4.345791539 11.397599815    -0.000180634  0.000026215  0.087740973
  length of vectors
     4.986319420 10.158269492 12.226394068     0.202147253  0.106144894  0.087741163

VASP's OUTCAR for polymorph S22, relaxed in r2SCAN+rVV10
  FREE ENERGIE OF THE ION-ELECTRON SYSTEM (eV)
  ---------------------------------------------------
  free  energy   TOTEN  =      -387.33717384 eV
  energy  without entropy=     -387.33717384  energy(sigma->0) =     -387.33717384
  in kB      -3.46958    -3.41021    -3.71549    -0.00090    -0.08978     0.04079
  external pressure =       -3.53 kB  Pullay stress =        0.00 kB
 VOLUME and BASIS-vectors are now :
 -----------------------------------------------------------------------------
  energy-cutoff  :      600.00
  volume of cell :      565.24
      direct lattice vectors                 reciprocal lattice vectors
     4.973271653  0.012282428 -0.008546339     0.201127051 -0.024621616 -0.005025739
     1.223387281 10.002246514 -0.042818510    -0.000312526  0.099851540 -0.038362467
     0.817551974  4.362146796 11.347329886     0.000150301  0.000358240  0.087977915
  length of vectors
     4.973294163 10.076876758 12.184359295     0.202690830  0.106967783  0.087978773

VASP's OUTCAR for SnS2O8, relaxed in r2SCAN+D3(BJ)
  FREE ENERGIE OF THE ION-ELECTRON SYSTEM (eV)
  ---------------------------------------------------
  free  energy   TOTEN  =      -844.29831205 eV
  energy  without entropy=     -844.29831205  energy(sigma->0) =     -844.29831205
 Edisp (eV)   -6.00324
  in kB      -2.71606    -2.33668    -2.98479     0.00000     0.00000    -0.00000
  external pressure =       -2.68 kB  Pullay stress =        0.00 kB
 VOLUME and BASIS-vectors are now :
 -----------------------------------------------------------------------------
  energy-cutoff  :      600.00
  volume of cell :     1110.05
      direct lattice vectors                 reciprocal lattice vectors
    -9.059400821  0.000000000  0.000000000    -0.110382576 -0.000000000 -0.000000000
     0.000000000  0.000000000 -9.335211530    -0.000000000 -0.000000000 -0.107121301
     0.000000000-13.125638047  0.000000000    -0.000000000 -0.076186773 -0.000000000
  length of vectors
     9.059400821  9.335211530 13.125638047     0.110382576  0.107121301  0.076186773

VASP's OUTCAR for SnS2O8, relaxed in r2SCAN+D4
  FREE ENERGIE OF THE ION-ELECTRON SYSTEM (eV)
  ---------------------------------------------------
  free  energy   TOTEN  =      -844.47268947 eV
  energy  without entropy=     -844.47268947  energy(sigma->0) =     -844.47268947
  Edisp (eV):   -6.17270
  in kB      -2.81436    -2.39368    -3.09559     0.00000     0.00000     0.00000
  external pressure =       -2.77 kB  Pullay stress =        0.00 kB
 VOLUME and BASIS-vectors are now :
 -----------------------------------------------------------------------------
  energy-cutoff  :      600.00
  volume of cell :     1110.96
      direct lattice vectors                 reciprocal lattice vectors
    -9.060282498  0.000000000  0.000000000    -0.110371834 -0.000000000 -0.000000000
     0.000000000  0.000000000 -9.336113690    -0.000000000 -0.000000000 -0.107110949
     0.000000000-13.133783568  0.000000000    -0.000000000 -0.076139522 -0.000000000
  length of vectors
     9.060282498  9.336113690 13.133783568     0.110371834  0.107110949  0.076139522

VASP's OUTCAR for SnS2O8, relaxed in r2SCAN+rVV10
  FREE ENERGIE OF THE ION-ELECTRON SYSTEM (eV)
  ---------------------------------------------------
  free  energy   TOTEN  =      -820.06232019 eV
  energy  without entropy=     -820.06232019  energy(sigma->0) =     -820.06232019
  in kB      -3.14507    -3.18248    -3.22598     0.00000     0.00000    -0.00000
  external pressure =       -3.18 kB  Pullay stress =        0.00 kB
 VOLUME and BASIS-vectors are now :
 -----------------------------------------------------------------------------
  energy-cutoff  :      600.00
  volume of cell :     1103.15
      direct lattice vectors                 reciprocal lattice vectors
    -9.055507207  0.000000000  0.000000000    -0.110430037 -0.000000000 -0.000000000
     0.000000000  0.000000000 -9.336784102    -0.000000000 -0.000000000 -0.107103258
     0.000000000-13.047472383  0.000000000    -0.000000000 -0.076643197 -0.000000000
  length of vectors
     9.055507207  9.336784102 13.047472383     0.110430037  0.107103258  0.076643197

VASP's OUTCAR for SnO2, relaxed in r2SCAN+D3(BJ)
  FREE ENERGIE OF THE ION-ELECTRON SYSTEM (eV)
  ---------------------------------------------------
  free  energy   TOTEN  =       -85.40254985 eV
  energy  without entropy=      -85.40254985  energy(sigma->0) =      -85.40254985
 Edisp (eV)   -0.62670
  in kB      -2.49992    -2.49992    -2.65047    -0.00000     0.00000     0.00000
  external pressure =       -2.55 kB  Pullay stress =        0.00 kB
 VOLUME and BASIS-vectors are now :
 -----------------------------------------------------------------------------
  energy-cutoff  :      600.00
  volume of cell :       72.13
      direct lattice vectors                 reciprocal lattice vectors
     0.000000000  0.000000000  3.198046963     0.000000000  0.000000000  0.312690843
     4.749234570  0.000000000  0.000000000     0.210560246  0.000000000  0.000000000
     0.000000000  4.749234570  0.000000000     0.000000000  0.210560246  0.000000000
  length of vectors
     3.198046963  4.749234570  4.749234570     0.312690843  0.210560246  0.210560246

VASP's OUTCAR for SnO2, relaxed in r2SCAN+D4
  FREE ENERGIE OF THE ION-ELECTRON SYSTEM (eV)
  ---------------------------------------------------
  free  energy   TOTEN  =       -85.37565890 eV
  energy  without entropy=      -85.37565890  energy(sigma->0) =      -85.37565890
  Edisp (eV):   -0.59931
  in kB      -2.39823    -2.39823    -2.59753     0.00000     0.00000     0.00000
  external pressure =       -2.46 kB  Pullay stress =        0.00 kB
 VOLUME and BASIS-vectors are now :
 -----------------------------------------------------------------------------
  energy-cutoff  :      600.00
  volume of cell :       72.18
      direct lattice vectors                 reciprocal lattice vectors
     0.000000000  0.000000000  3.198608725     0.000000000  0.000000000  0.312635926
     4.750423239  0.000000000  0.000000000     0.210507559  0.000000000  0.000000000
     0.000000000  4.750423239  0.000000000     0.000000000  0.210507559  0.000000000
  length of vectors
     3.198608725  4.750423239  4.750423239     0.312635926  0.210507559  0.210507559

VASP's OUTCAR for SnO2, relaxed in r2SCAN+rVV10
  FREE ENERGIE OF THE ION-ELECTRON SYSTEM (eV)
  ---------------------------------------------------
  free  energy   TOTEN  =       -83.34044528 eV
  energy  without entropy=      -83.34044528  energy(sigma->0) =      -83.34044528
  in kB      -1.23831    -1.23831    -1.23319     0.00000     0.00000     0.00000
  external pressure =       -1.24 kB  Pullay stress =        0.00 kB
 VOLUME and BASIS-vectors are now :
 -----------------------------------------------------------------------------
  energy-cutoff  :      600.00
  volume of cell :       72.12
      direct lattice vectors                 reciprocal lattice vectors
     0.000000000  0.000000000  3.200444671     0.000000000  0.000000000  0.312456581
     4.746880748  0.000000000  0.000000000     0.210664656  0.000000000  0.000000000
     0.000000000  4.746880748  0.000000000     0.000000000  0.210664656  0.000000000
  length of vectors
     3.200444671  4.746880748  4.746880748     0.312456581  0.210664656  0.210664656

VASP's OUTCAR for TiSO5 (Cc), relaxed in r2SCAN+D3(BJ)
  FREE ENERGIE OF THE ION-ELECTRON SYSTEM (eV)
  ---------------------------------------------------
  free  energy   TOTEN  =      -277.53418374 eV
  energy  without entropy=     -277.53418374  energy(sigma->0) =     -277.53418374
 Edisp (eV)   -2.15975
  in kB      -5.62976    -5.55499    -5.66179     0.00000     0.00000     0.08612
  external pressure =       -5.62 kB  Pullay stress =        0.00 kB
 VOLUME and BASIS-vectors are now :
 -----------------------------------------------------------------------------
  energy-cutoff  :      600.00
  volume of cell :      330.13
      direct lattice vectors                 reciprocal lattice vectors
    -5.107628336  0.000000000 -0.013206482    -0.195778442 -0.072937822 -0.002762537
    -2.553814168  6.855153927 -0.006603241     0.000000000  0.145875645  0.000000000
     0.133036709 -0.000000000 -9.428188028     0.000274236 -0.000000000 -0.106061049
  length of vectors
     5.107645409  7.315404690  9.429126590     0.208941991  0.145875645  0.106061404

VASP's OUTCAR for TiSO5 (Cc), relaxed in r2SCAN+D4
  FREE ENERGIE OF THE ION-ELECTRON SYSTEM (eV)
  ---------------------------------------------------
  free  energy   TOTEN  =      -277.30740527 eV
  energy  without entropy=     -277.30740527  energy(sigma->0) =     -277.30740527
  Edisp (eV):   -1.92696
  in kB      -5.68678    -5.61237    -5.77952     0.00000    -0.00000     0.13748
  external pressure =       -5.69 kB  Pullay stress =        0.00 kB
 VOLUME and BASIS-vectors are now :
 -----------------------------------------------------------------------------
  energy-cutoff  :      600.00
  volume of cell :      330.89
      direct lattice vectors                 reciprocal lattice vectors
    -5.111805100  0.000000000 -0.018003832    -0.195616535 -0.072889683 -0.002577096
    -2.555902550  6.859681338 -0.009001916     0.000000000  0.145779367  0.000000000
     0.124309551 -0.000000000 -9.435817138     0.000373242  0.000000000 -0.105974246
  length of vectors
     5.111836804  7.320378879  9.436635943     0.208771110  0.145779367  0.105974903

VASP's OUTCAR for TiSO5 (Cc), relaxed in r2SCAN+rVV10
  FREE ENERGIE OF THE ION-ELECTRON SYSTEM (eV)
  ---------------------------------------------------
  free  energy   TOTEN  =      -269.73195102 eV
  energy  without entropy=     -269.73195102  energy(sigma->0) =     -269.73195102
  in kB      -5.82696    -5.44827    -5.55582     0.00000    -0.00000     0.02764
  external pressure =       -5.61 kB  Pullay stress =        0.00 kB
 VOLUME and BASIS-vectors are now :
 -----------------------------------------------------------------------------
  energy-cutoff  :      600.00
  volume of cell :      328.53
      direct lattice vectors                 reciprocal lattice vectors
    -5.099448409  0.000000000 -0.020399852    -0.196083405 -0.073058779 -0.004058395
    -2.549724204  6.843804467 -0.010199926     0.000000000  0.146117559 -0.000000000
     0.194822106 -0.000000000 -9.412927610     0.000424955  0.000000000 -0.106228078
  length of vectors
     5.099489212  7.303345612  9.414943539     0.209291084  0.146117559  0.106228928

VASP's OUTCAR for S, relaxed in r2SCAN+D3(BJ)
  FREE ENERGIE OF THE ION-ELECTRON SYSTEM (eV)
  ---------------------------------------------------
  free  energy   TOTEN  =      -259.44419818 eV
  energy  without entropy=     -259.44419818  energy(sigma->0) =     -259.44419818
 Edisp (eV)   -3.59813
  in kB      -0.49617    -0.27753    -0.81062     0.00000    -0.00000    -0.00000
  external pressure =       -0.53 kB  Pullay stress =        0.00 kB
 VOLUME and BASIS-vectors are now :
 -----------------------------------------------------------------------------
  energy-cutoff  :      600.00
  volume of cell :      813.25
      direct lattice vectors                 reciprocal lattice vectors
     5.206959632  6.343385644  0.000000000     0.096025327  0.078822261 -0.040614647
    -5.206959632  6.343385644  0.000000000    -0.096025327  0.078822261  0.040614647
     5.206959632  0.000000000 12.310829625    -0.000000000 -0.000000000  0.081229294
  length of vectors
     8.206763676  8.206763676 13.366710690     0.130703335  0.130703335  0.081229294

VASP's OUTCAR for S, relaxed in r2SCAN+D4
  FREE ENERGIE OF THE ION-ELECTRON SYSTEM (eV)
  ---------------------------------------------------
  free  energy   TOTEN  =      -259.07160338 eV
  energy  without entropy=     -259.07160338  energy(sigma->0) =     -259.07160338
  Edisp (eV):   -3.18812
  in kB      -0.38421    -0.25120    -0.76169     0.00000     0.00000    -0.00000
  external pressure =       -0.47 kB  Pullay stress =        0.00 kB
 VOLUME and BASIS-vectors are now :
 -----------------------------------------------------------------------------
  energy-cutoff  :      600.00
  volume of cell :      822.77
      direct lattice vectors                 reciprocal lattice vectors
     5.232444936  6.370581274  0.000000000     0.095557623  0.078485774 -0.040514107
    -5.232444936  6.370581274 -0.000000000    -0.095557623  0.078485774  0.040514107
     5.232444936 -0.000000000 12.341380104    -0.000000000  0.000000000  0.081028215
  length of vectors
     8.243954499  8.243954499 13.404780598     0.130125589  0.130125589  0.081028215

VASP's OUTCAR for S, relaxed in r2SCAN+rVV10
  FREE ENERGIE OF THE ION-ELECTRON SYSTEM (eV)
  ---------------------------------------------------
  free  energy   TOTEN  =      -250.41131322 eV
  energy  without entropy=     -250.41131322  energy(sigma->0) =     -250.41131322
  in kB       0.04642     0.16449     0.44054     0.00000    -0.00000     0.00000
  external pressure =        0.22 kB  Pullay stress =        0.00 kB
 VOLUME and BASIS-vectors are now :
 -----------------------------------------------------------------------------
  energy-cutoff  :      600.00
  volume of cell :      801.61
      direct lattice vectors                 reciprocal lattice vectors
     5.171818953  6.359841546 -0.000000000     0.096677785  0.078618311 -0.041032408
    -5.171818953  6.359841546 -0.000000000    -0.096677785  0.078618311  0.041032408
     5.171818953 -0.000000000 12.185490135    -0.000000000  0.000000000  0.082064816
  length of vectors
     8.197273679  8.197273679 13.237593479     0.131191049  0.131191049  0.082064816

VASP's OUTCAR for SO2 gas, relaxed in r2SCAN+D3(BJ)
  FREE ENERGIE OF THE ION-ELECTRON SYSTEM (eV)
  ---------------------------------------------------
  free  energy   TOTEN  =       -22.90671960 eV
  energy  without entropy=      -22.90671960  energy(sigma->0) =      -22.90671960
 Edisp (eV)   -0.00932
  in kB      -0.04286    -0.03711    -0.02050     0.00845    -0.01081    -0.00945
  external pressure =       -0.03 kB  Pullay stress =        0.00 kB
 VOLUME and BASIS-vectors are now :
 -----------------------------------------------------------------------------
  energy-cutoff  :      600.00
  volume of cell :     2028.82
      direct lattice vectors                 reciprocal lattice vectors
    12.129480000 -0.000000000 -0.000000000     0.082443765 -0.000000000 -0.000000000
     0.000000000 12.376050000  0.000000000     0.000000000  0.080801225 -0.000000000
     0.000000000  0.000000000 13.515070000    -0.000000000 -0.000000000  0.073991478
  length of vectors
    12.129480000 12.376050000 13.515070000     0.082443765  0.080801225  0.073991478

VASP's OUTCAR for SO2 gas, relaxed in r2SCAN+D4
  FREE ENERGIE OF THE ION-ELECTRON SYSTEM (eV)
  ---------------------------------------------------
  free  energy   TOTEN  =       -22.90710620 eV
  energy  without entropy=      -22.90710620  energy(sigma->0) =      -22.90710620
  Edisp (eV):   -0.00970
  in kB      -0.04306    -0.03717    -0.02083     0.00836    -0.01074    -0.00941
  external pressure =       -0.03 kB  Pullay stress =        0.00 kB
 VOLUME and BASIS-vectors are now :
 -----------------------------------------------------------------------------
  energy-cutoff  :      600.00
  volume of cell :     2028.82
      direct lattice vectors                 reciprocal lattice vectors
    12.129480000 -0.000000000 -0.000000000     0.082443765 -0.000000000 -0.000000000
     0.000000000 12.376050000  0.000000000     0.000000000  0.080801225 -0.000000000
     0.000000000  0.000000000 13.515070000    -0.000000000 -0.000000000  0.073991478
  length of vectors
    12.129480000 12.376050000 13.515070000     0.082443765  0.080801225  0.073991478

VASP's OUTCAR for SO2 gas, relaxed in r2SCAN+rVV10
  FREE ENERGIE OF THE ION-ELECTRON SYSTEM (eV)
  ---------------------------------------------------
  free  energy   TOTEN  =       -22.10525881 eV
  energy  without entropy=      -22.10525881  energy(sigma->0) =      -22.10525881
  in kB      -0.04113    -0.03793    -0.02251     0.00763    -0.00882    -0.00579
  external pressure =       -0.03 kB  Pullay stress =        0.00 kB
 VOLUME and BASIS-vectors are now :
 -----------------------------------------------------------------------------
  energy-cutoff  :      600.00
  volume of cell :     2028.82
      direct lattice vectors                 reciprocal lattice vectors
    12.129480000 -0.000000000 -0.000000000     0.082443765 -0.000000000 -0.000000000
     0.000000000 12.376050000  0.000000000     0.000000000  0.080801225 -0.000000000
     0.000000000  0.000000000 13.515070000     0.000000000 -0.000000000  0.073991478
  length of vectors
    12.129480000 12.376050000 13.515070000     0.082443765  0.080801225  0.073991478

VASP's OUTCAR for TiSO5 (P2_12_12_1), relaxed in r2SCAN+D3(BJ)
  FREE ENERGIE OF THE ION-ELECTRON SYSTEM (eV)
  ---------------------------------------------------
  free  energy   TOTEN  =      -277.38903378 eV
  energy  without entropy=     -277.38903378  energy(sigma->0) =     -277.38903378
 Edisp (eV)   -1.95726
  in kB      -5.44244    -5.90076    -5.08947     0.00000     0.00000     0.00000
  external pressure =       -5.48 kB  Pullay stress =        0.00 kB
 VOLUME and BASIS-vectors are now :
 -----------------------------------------------------------------------------
  energy-cutoff  :      600.00
  volume of cell :      362.40
      direct lattice vectors                 reciprocal lattice vectors
     5.111959262  0.000000000  0.000000000     0.195619712  0.000000000  0.000000000
     0.000000000  6.474833900  0.000000000     0.000000000  0.154444116  0.000000000
     0.000000000  0.000000000 10.948894317     0.000000000  0.000000000  0.091333423
  length of vectors
     5.111959262  6.474833900 10.948894317     0.195619712  0.154444116  0.091333423

VASP's OUTCAR for TiSO5 (P2_12_12_1), relaxed in r2SCAN+D4
  FREE ENERGIE OF THE ION-ELECTRON SYSTEM (eV)
  ---------------------------------------------------
  free  energy   TOTEN  =      -277.20194795 eV
  energy  without entropy=     -277.20194795  energy(sigma->0) =     -277.20194795
  Edisp (eV):   -1.76681
  in kB      -5.49618    -5.94390    -5.02602     0.00000     0.00000     0.00000
  external pressure =       -5.49 kB  Pullay stress =        0.00 kB
 VOLUME and BASIS-vectors are now :
 -----------------------------------------------------------------------------
  energy-cutoff  :      600.00
  volume of cell :      363.11
      direct lattice vectors                 reciprocal lattice vectors
     5.116550199  0.000000000  0.000000000     0.195444188  0.000000000  0.000000000
     0.000000000  6.478248415  0.000000000     0.000000000  0.154362713  0.000000000
     0.000000000  0.000000000 10.954692963     0.000000000  0.000000000  0.091285078
  length of vectors
     5.116550199  6.478248415 10.954692963     0.195444188  0.154362713  0.091285078

VASP's OUTCAR for TiSO5 (P2_12_12_1), relaxed in r2SCAN+rVV10
  FREE ENERGIE OF THE ION-ELECTRON SYSTEM (eV)
  ---------------------------------------------------
  free  energy   TOTEN  =      -269.50429266 eV
  energy  without entropy=     -269.50429266  energy(sigma->0) =     -269.50429266
  in kB      -4.65126    -5.20156    -4.68485     0.00000     0.00000     0.00000
  external pressure =       -4.85 kB  Pullay stress =        0.00 kB
 VOLUME and BASIS-vectors are now :
 -----------------------------------------------------------------------------
  energy-cutoff  :      600.00
  volume of cell :      360.49
      direct lattice vectors                 reciprocal lattice vectors
     5.102130207  0.000000000  0.000000000     0.195996566  0.000000000  0.000000000
     0.000000000  6.464162795  0.000000000     0.000000000  0.154699074  0.000000000
     0.000000000  0.000000000 10.930173332     0.000000000  0.000000000  0.091489857
  length of vectors
     5.102130207  6.464162795 10.930173332     0.195996566  0.154699074  0.091489857

VASP's OUTCAR for SO3 gas, relaxed in r2SCAN+D3(BJ)
  FREE ENERGIE OF THE ION-ELECTRON SYSTEM (eV)
  ---------------------------------------------------
  free  energy   TOTEN  =       -30.06312171 eV
  energy  without entropy=      -30.06312171  energy(sigma->0) =      -30.06312171
 Edisp (eV)   -0.01637
  in kB      -0.04430    -0.04285    -0.05130    -0.00172    -0.00165     0.00013
  external pressure =       -0.05 kB  Pullay stress =        0.00 kB
 VOLUME and BASIS-vectors are now :
 -----------------------------------------------------------------------------
  energy-cutoff  :      600.00
  volume of cell :     2322.97
      direct lattice vectors                 reciprocal lattice vectors
    12.860720000  0.000000000  0.000000000     0.077756144 -0.000000000 -0.000000000
     0.000000000 13.220200000 -0.000000000     0.000000000  0.075641821  0.000000000
     0.000000000 -0.000000000 13.662840000     0.000000000  0.000000000  0.073191225
  length of vectors
    12.860720000 13.220200000 13.662840000     0.077756144  0.075641821  0.073191225

VASP's OUTCAR for SO3 gas, relaxed in r2SCAN+D4
  FREE ENERGIE OF THE ION-ELECTRON SYSTEM (eV)
  ---------------------------------------------------
  free  energy   TOTEN  =       -30.06399170 eV
  energy  without entropy=      -30.06399170  energy(sigma->0) =      -30.06399170
  Edisp (eV):   -0.01724
  in kB      -0.04381    -0.04502    -0.05148    -0.00450    -0.00140    -0.00191
  external pressure =       -0.05 kB  Pullay stress =        0.00 kB
 VOLUME and BASIS-vectors are now :
 -----------------------------------------------------------------------------
  energy-cutoff  :      600.00
  volume of cell :     2322.97
      direct lattice vectors                 reciprocal lattice vectors
    12.860720000  0.000000000  0.000000000     0.077756144 -0.000000000 -0.000000000
     0.000000000 13.220200000 -0.000000000    -0.000000000  0.075641821  0.000000000
     0.000000000 -0.000000000 13.662840000    -0.000000000  0.000000000  0.073191225
  length of vectors
    12.860720000 13.220200000 13.662840000     0.077756144  0.075641821  0.073191225

VASP's OUTCAR for SO3 gas, relaxed in r2SCAN+rVV10
  FREE ENERGIE OF THE ION-ELECTRON SYSTEM (eV)
  ---------------------------------------------------
  free  energy   TOTEN  =       -29.01302999 eV
  energy  without entropy=      -29.01302999  energy(sigma->0) =      -29.01302999
  in kB      -0.04544    -0.04243    -0.05211    -0.00202    -0.00277    -0.00086
  external pressure =       -0.05 kB  Pullay stress =        0.00 kB
 VOLUME and BASIS-vectors are now :
 -----------------------------------------------------------------------------
  energy-cutoff  :      600.00
  volume of cell :     2322.97
      direct lattice vectors                 reciprocal lattice vectors
    12.860720000  0.000000000  0.000000000     0.077756144 -0.000000000 -0.000000000
     0.000000000 13.220200000 -0.000000000    -0.000000000  0.075641821  0.000000000
     0.000000000 -0.000000000 13.662840000    -0.000000000  0.000000000  0.073191225
  length of vectors
    12.860720000 13.220200000 13.662840000     0.077756144  0.075641821  0.073191225
